# A search for the first reaction for F1-1: Ca3Sc2P4O16

Its self-consistent runs, the preliminary ones and those for corrections included. Energies and band edges depend on the cutoff and k-points, and different programs and functionals share no zero
| Program | Functional | Cutoff (eV) | Cell | Å³/atom | k-points | Energy (eV) | Pressure (GPa) | Largest force (eV/Å) |
| --- | --- | --- | --- | --- | --- | --- | --- | --- |
| VASP | r2scan+rvv10 (spin) | 500 | Ca3P2O8 | 11.381 | 7 | −140.33340 |  | 0.0481 |
| VASP | r2scan+rvv10 | 600 | Ca3P2O8 | 11.227 | 5 | −140.37692 | −0.016 | 0.0044 |
| VASP | r2scan+rvv10 | 600 | Ca3P2O8 | 11.227 | 28 | −140.37695 | −0.003 | 0.0039 |
| VASP | r2scan+rvv10 (spin) | 500 | Sc2P2O8 | 10.511 | 9 | −129.69092 |  | 0.0733 |
| VASP | r2scan+rvv10 | 600 | Sc2P2O8 | 10.378 | 6 | −129.72901 | 0.046 | 0.0014 |
| VASP | r2scan+rvv10 | 600 | Sc2P2O8 | 10.378 | 27 | −129.72899 | 0.070 | 0.0018 |
| VASP | r2scan+rvv10 | 600 | O1H2 | 650.000 | 1 | −15.06425 | −0.002 | 0.0013 |
| VASP | r2scan+rvv10 | 600 | O1H2 | 650.000 | 1 | −15.06427 | −0.002 | 0.0012 |
| VASP | r2scan+rvv10 (spin) | 500 | H24O12 | 7.553 | 6 | −189.25167 |  | 0.1471 |
| VASP | r2scan+rvv10 | 600 | H24O12 | 7.623 | 6 | −189.36404 | 0.038 | 0.0118 |
| VASP | r2scan+rvv10 | 600 | H24O12 | 7.623 | 16 | −189.36405 | −0.232 | 0.0119 |
| VASP | r2scan+rvv10 (spin) | 500 | H24O12 | 7.799 | 6 | −189.14530 |  | 0.1302 |
| VASP | r2scan+rvv10 | 600 | H24O12 | 7.701 | 6 | −189.29033 | 0.054 | 0.0072 |
| VASP | r2scan+rvv10 | 600 | H24O12 | 7.701 | 18 | −189.29000 | −0.189 | 0.0077 |
| VASP | r2scan+rvv10 (spin) | 500 | H8O4 | 6.227 | 12 | −63.04217 |  | 0.1829 |
| VASP | r2scan+rvv10 | 600 | H8O4 | 6.064 | 12 | −63.09340 | 0.126 | 0.0226 |
| VASP | r2scan+rvv10 | 600 | H8O4 | 6.064 | 40 | −63.09294 | −0.169 | 0.0225 |
| VASP | r2scan+rvv10 (spin) | 500 | Ca2H10P2O12 | 9.471 | 11 | −194.00431 |  | 0.2113 |
| VASP | r2scan+rvv10 | 600 | Ca2H10P2O12 | 9.118 | 8 | −194.15136 | 0.036 | 0.0305 |
| VASP | r2scan+rvv10 | 600 | Ca2H10P2O12 | 9.118 | 31 | −194.15313 | −0.077 | 0.0302 |
| VASP | r2scan+rvv10 (spin) | 500 | Ca4H4P4O16 | 11.111 | 14 | −261.85999 |  | 0.2215 |
| VASP | r2scan+rvv10 | 600 | Ca4H4P4O16 | 10.870 | 7 | −261.98144 | −0.061 | 0.0350 |
| VASP | r2scan+rvv10 | 600 | Ca4H4P4O16 | 10.870 | 42 | −261.98206 | −0.099 | 0.0349 |
| VASP | r2scan+rvv10 (spin) | 500 | Ca10H2P6O26 | 12.134 | 4 | −463.21048 |  | 0.3002 |
| VASP | r2scan+rvv10 | 600 | Ca10H2P6O26 | 11.807 | 4 | −463.46549 | −0.025 | 0.0025 |
| VASP | r2scan+rvv10 | 600 | Ca10H2P6O26 | 11.807 | 12 | −463.46645 | −0.002 | 0.0029 |
